# A search under pressure: Ce2CuSi3S9F

DFT here is VASP in r²SCAN+rVV10.

S220 at 5 GPa, as DFT relaxed it:
P1; a 5.854, b 6.919, c 8.448, α 107.4, β 105.8, γ 102.2
Ce 0.040 0.413 0.540
Ce 0.793 0.685 0.962
Si 0.391 0.086 0.751
Si 0.835 0.836 0.415
Si 0.365 0.377 0.118
Cu 0.334 0.021 0.333
S 0.635 0.278 0.019
S 0.577 0.551 0.395
S 0.461 0.802 0.722
S 0.508 0.280 0.619
S 0.088 0.714 0.321
S 0.247 0.551 0.968
S 0.110 0.142 0.145
S 0.679 0.997 0.267
S 0.998 0.064 0.686
F 0.939 0.665 0.731
Ce has 8 or 9 S/F at 2.29–3.24 Å; Si has 4 S at 2.05–2.17 Å; Cu has 4 S at 2.25–2.32 Å.

VASP's OSZICAR for S220 at 5 GPa, and the stress from its OUTCAR, to which the script adds a correction for the finite basis (the Pulay stress):
DAV:  52    -0.193083570185E+03    0.36024E-03   -0.83436E-03 16716   0.677E-01    0.723E-01
DAV:  53    -0.193084535855E+03   -0.96567E-03   -0.44796E-03 15360   0.293E-01    0.638E-01
DAV:  54    -0.193084871464E+03   -0.33561E-03   -0.12450E-03 17175   0.130E-01    0.549E-01
DAV:  55    -0.193085073738E+03   -0.20227E-03   -0.44529E-04 14556   0.668E-02    0.526E-01
DAV:  56    -0.193085504007E+03   -0.43027E-03   -0.12723E-03 15924   0.963E-02    0.492E-01
DAV:  57    -0.193086403925E+03   -0.89992E-03   -0.48585E-03 16914   0.173E-01    0.442E-01
DAV:  58    -0.193086707569E+03   -0.30364E-03   -0.94634E-04 15753   0.987E-02    0.418E-01
DAV:  59    -0.193086726128E+03   -0.18559E-04   -0.98926E-05 11811   0.389E-02    0.415E-01
DAV:  60    -0.193086801221E+03   -0.75092E-04   -0.36729E-04 10857   0.457E-02    0.417E-01
DAV:  61    -0.193086775470E+03    0.25751E-04   -0.14340E-05  9633   0.240E-02    0.417E-01
DAV:  62    -0.193086681452E+03    0.94018E-04   -0.47497E-04 13179   0.704E-02    0.398E-01
DAV:  63    -0.193086618887E+03    0.62564E-04   -0.49025E-05 10335   0.321E-02    0.397E-01
DAV:  64    -0.193085850315E+03    0.76857E-03   -0.33160E-03 17517   0.216E-01    0.427E-01
DAV:  65    -0.193085895544E+03   -0.45229E-04   -0.17226E-04 13071   0.518E-02    0.432E-01
DAV:  66    -0.193086028645E+03   -0.13310E-03   -0.98212E-05 10209   0.350E-02    0.427E-01
DAV:  67    -0.193086016010E+03    0.12635E-04   -0.94687E-04 13647   0.905E-02    0.406E-01
DAV:  68    -0.193086185015E+03   -0.16901E-03   -0.53106E-04 15114   0.730E-02    0.387E-01
DAV:  69    -0.193086252331E+03   -0.67316E-04   -0.54072E-05 11793   0.436E-02    0.378E-01
DAV:  70    -0.193086450293E+03   -0.19796E-03   -0.69924E-04 16971   0.157E-01    0.368E-01
DAV:  71    -0.193086603731E+03   -0.15344E-03   -0.81635E-04 15618   0.104E-01    0.370E-01
DAV:  72    -0.193086215814E+03    0.38792E-03   -0.26205E-03 16602   0.162E-01    0.359E-01
DAV:  73    -0.193086256848E+03   -0.41034E-04   -0.15519E-04 13332   0.468E-02    0.349E-01
DAV:  74    -0.193086244358E+03    0.12490E-04   -0.21338E-04 13386   0.896E-02    0.342E-01
DAV:  75    -0.193085761956E+03    0.48240E-03   -0.44506E-03 17265   0.219E-01    0.360E-01
DAV:  76    -0.193085430200E+03    0.33176E-03   -0.16932E-03 15105   0.129E-01    0.367E-01
DAV:  77    -0.193084488325E+03    0.94187E-03   -0.72893E-03 16131   0.218E-01    0.392E-01
DAV:  78    -0.193083598145E+03    0.89018E-03   -0.80621E-03 15366   0.207E-01    0.442E-01
DAV:  79    -0.193083573090E+03    0.25055E-04   -0.11823E-03 15195   0.103E-01    0.435E-01
DAV:  80    -0.193083562298E+03    0.10792E-04   -0.30030E-04 12144   0.487E-02    0.434E-01
DAV:  81    -0.193082794416E+03    0.76788E-03   -0.60974E-03 15051   0.174E-01    0.467E-01
DAV:  82    -0.193082349829E+03    0.44459E-03   -0.28144E-03 16491   0.131E-01    0.466E-01
DAV:  83    -0.193082730338E+03   -0.38051E-03   -0.71402E-04 14346   0.101E-01    0.438E-01
DAV:  84    -0.193082940192E+03   -0.20985E-03   -0.47409E-04 13062   0.566E-02    0.429E-01
DAV:  85    -0.193083115505E+03   -0.17531E-03   -0.28974E-04 12024   0.405E-02    0.425E-01
DAV:  86    -0.193083785089E+03   -0.66958E-03   -0.46719E-03 15666   0.159E-01    0.382E-01
DAV:  87    -0.193084613021E+03   -0.82793E-03   -0.42620E-02 15135   0.485E-01    0.291E-01
DAV:  88    -0.193085596183E+03   -0.98316E-03   -0.88893E-03 15690   0.241E-01    0.301E-01
DAV:  89    -0.193085889638E+03   -0.29346E-03   -0.70400E-04 15048   0.817E-02    0.299E-01
DAV:  90    -0.193085865282E+03    0.24356E-04   -0.59897E-05 11811   0.453E-02    0.302E-01
DAV:  91    -0.193084734652E+03    0.11306E-02   -0.16799E-02 14721   0.311E-01    0.388E-01
DAV:  92    -0.193085518565E+03   -0.78391E-03   -0.68773E-03 15120   0.242E-01    0.309E-01
DAV:  93    -0.193085608352E+03   -0.89787E-04   -0.22930E-04 13470   0.648E-02    0.316E-01
DAV:  94    -0.193085478192E+03    0.13016E-03   -0.40861E-04 10494   0.559E-02    0.331E-01
DAV:  95    -0.193085491624E+03   -0.13432E-04   -0.13790E-05  9723   0.192E-02    0.330E-01
DAV:  96    -0.193085455490E+03    0.36133E-04   -0.25841E-05  8304   0.155E-02    0.332E-01
DAV:  97    -0.193083301421E+03    0.21541E-02   -0.32121E-02 15432   0.444E-01    0.458E-01
DAV:  98    -0.193084553395E+03   -0.12520E-02   -0.30049E-03 13932   0.215E-01    0.370E-01
DAV:  99    -0.193084642718E+03   -0.89323E-04   -0.24164E-04 14952   0.867E-02    0.368E-01
DAV: 100    -0.193084161204E+03    0.48151E-03   -0.31607E-03 15312   0.138E-01    0.410E-01
DAV: 101    -0.193084337757E+03   -0.17655E-03   -0.25780E-04 13137   0.659E-02    0.387E-01
DAV: 102    -0.193085127789E+03   -0.79003E-03   -0.68244E-02 15150   0.606E-01    0.257E-01
DAV: 103    -0.193085772250E+03   -0.64446E-03   -0.22878E-03 13548   0.182E-01    0.297E-01
DAV: 104    -0.193085830735E+03   -0.58485E-04   -0.81346E-05 13608   0.561E-02    0.309E-01
DAV: 105    -0.193085847081E+03   -0.16346E-04   -0.14815E-04 10416   0.323E-02    0.304E-01
DAV: 106    -0.193085861553E+03   -0.14473E-04   -0.35759E-05  9756   0.258E-02    0.309E-01
DAV: 107    -0.193085875698E+03   -0.14145E-04   -0.64531E-04 13224   0.899E-02    0.298E-01
DAV: 108    -0.193085909962E+03   -0.34264E-04   -0.31372E-04 13038   0.521E-02    0.309E-01
DAV: 109    -0.193085911694E+03   -0.17327E-05   -0.89293E-05 10929   0.277E-02    0.309E-01
DAV: 110    -0.193085915529E+03   -0.38350E-05   -0.55335E-06  8853   0.145E-02
   1 F= -.19308592E+03 E0= -.19308592E+03  d E =-.303199E-17  mag=     2.0000
  in kB      47.15806    48.64955    47.24319     0.38470    -0.23863    -0.13566
  external pressure =       47.68 kB  Pullay stress =        0.00 kB

S703 at 5 GPa, as DFT relaxed it:
P1; a 5.867, b 6.943, c 8.227, α 109.7, β 100.5, γ 101.3
Ce 0.077 0.429 0.512
Ce 0.809 0.712 0.972
Si 0.608 0.113 0.770
Si 0.815 0.862 0.436
Si 0.402 0.392 0.122
Cu 0.352 0.044 0.352
S 0.721 0.328 0.048
S 0.570 0.569 0.406
S 0.432 0.834 0.780
S 0.482 0.294 0.637
S 0.097 0.755 0.351
S 0.279 0.564 0.985
S 0.157 0.152 0.153
S 0.697 0.020 0.276
S 0.946 0.091 0.704
F 0.932 0.645 0.719
Ce has 7 or 9 S/F at 2.25–3.23 Å (uncounted ones from 3.30); Si has 4 S at 2.04–2.17 Å; Cu has 4 S at 2.24–2.28 Å.

VASP's OSZICAR for S703 at 5 GPa, and the stress from its OUTCAR, to which the script adds a correction for the finite basis (the Pulay stress):
DAV:  46    -0.192923995496E+03    0.59863E-03   -0.23847E-04 13336   0.103E-01    0.359E+00
DAV:  47    -0.192922656887E+03    0.13386E-02   -0.10609E-04 12160   0.110E-01    0.364E+00
DAV:  48    -0.192922233462E+03    0.42342E-03   -0.28415E-02 14816   0.411E-01    0.377E+00
DAV:  49    -0.192922918853E+03   -0.68539E-03   -0.44528E-04  8744   0.117E-01    0.380E+00
DAV:  50    -0.192923126178E+03   -0.20732E-03   -0.48120E-04 10680   0.489E-02    0.379E+00
DAV:  51    -0.192924395733E+03   -0.12696E-02   -0.50076E-04 14704   0.198E-01    0.375E+00
DAV:  52    -0.192922007658E+03    0.23881E-02   -0.35521E-02 14656   0.855E-01    0.345E+00
DAV:  53    -0.192921525074E+03    0.48258E-03   -0.17875E-03  9872   0.191E-01    0.342E+00
DAV:  54    -0.192924253572E+03   -0.27285E-02   -0.47756E-04 14848   0.201E-01    0.329E+00
DAV:  55    -0.192924340734E+03   -0.87162E-04   -0.30703E-04 14504   0.134E-01    0.319E+00
DAV:  56    -0.192925393801E+03   -0.10531E-02   -0.51090E-04 14640   0.176E-01    0.310E+00
DAV:  57    -0.192923439781E+03    0.19540E-02   -0.33344E-03 14608   0.398E-01    0.310E+00
DAV:  58    -0.192923510025E+03   -0.70244E-04   -0.61954E-04 10608   0.158E-01    0.311E+00
DAV:  59    -0.192922887845E+03    0.62218E-03   -0.60422E-04 12016   0.722E-02    0.313E+00
DAV:  60    -0.192915721451E+03    0.71664E-02   -0.45224E-03 14928   0.528E-01    0.282E+00
DAV:  61    -0.192913808879E+03    0.19126E-02   -0.18937E-03 13016   0.168E-01    0.276E+00
DAV:  62    -0.192922649739E+03   -0.88409E-02   -0.29016E-03 14504   0.490E-01    0.285E+00
DAV:  63    -0.192928199355E+03   -0.55496E-02   -0.26671E-02 14128   0.939E-01    0.255E+00
DAV:  64    -0.192928539475E+03   -0.34012E-03   -0.27831E-03 12752   0.300E-01    0.257E+00
DAV:  65    -0.192938662461E+03   -0.10123E-01   -0.13560E-02 14480   0.508E-01    0.271E+00
DAV:  66    -0.192951470271E+03   -0.12808E-01   -0.78290E-03 14664   0.474E-01    0.276E+00
DAV:  67    -0.192940909759E+03    0.10561E-01   -0.44091E-03 13392   0.467E-01    0.269E+00
DAV:  68    -0.192930194989E+03    0.10715E-01   -0.77734E-03 14376   0.578E-01    0.275E+00
DAV:  69    -0.192926378064E+03    0.38169E-02   -0.61647E-03 14000   0.514E-01    0.325E+00
DAV:  70    -0.192925859525E+03    0.51854E-03   -0.15035E-03 12336   0.211E-01    0.332E+00
DAV:  71    -0.192926150863E+03   -0.29134E-03   -0.19478E-04 12904   0.940E-02    0.333E+00
DAV:  72    -0.192925428165E+03    0.72270E-03   -0.20709E-03 14640   0.402E-01    0.311E+00
DAV:  73    -0.192926596704E+03   -0.11685E-02   -0.38888E-03 14336   0.503E-01    0.302E+00
DAV:  74    -0.192927264813E+03   -0.66811E-03   -0.98167E-04 11516   0.198E-01    0.304E+00
DAV:  75    -0.192927381511E+03   -0.11670E-03   -0.67038E-05 10888   0.529E-02    0.303E+00
DAV:  76    -0.192927449675E+03   -0.68165E-04   -0.18471E-05  8768   0.392E-02    0.302E+00
DAV:  77    -0.192925898058E+03    0.15516E-02   -0.30646E-03 14568   0.692E-01    0.285E+00
DAV:  78    -0.192925600365E+03    0.29769E-03   -0.71021E-04 10224   0.160E-01    0.289E+00
DAV:  79    -0.192925607689E+03   -0.73235E-05   -0.42052E-05 11248   0.468E-02    0.289E+00
DAV:  80    -0.192925535934E+03    0.71754E-04   -0.21268E-05 10288   0.596E-02    0.291E+00
DAV:  81    -0.192926200585E+03   -0.66465E-03   -0.32563E-04 14304   0.181E-01    0.284E+00
DAV:  82    -0.192930777755E+03   -0.45772E-02   -0.75460E-02 14408   0.273E+00    0.286E+00
DAV:  83    -0.192937186346E+03   -0.64086E-02   -0.14856E-02 11504   0.831E-01    0.277E+00
DAV:  84    -0.192935561322E+03    0.16250E-02   -0.29534E-03 14496   0.365E-01    0.259E+00
DAV:  85    -0.192936071260E+03   -0.50994E-03   -0.90871E-04 12460   0.190E-01    0.249E+00
DAV:  86    -0.192937460364E+03   -0.13891E-02   -0.12736E-03 14304   0.257E-01    0.214E+00
DAV:  87    -0.192938602578E+03   -0.11422E-02   -0.21237E-03 13904   0.300E-01    0.202E+00
DAV:  88    -0.192939529822E+03   -0.92724E-03   -0.19778E-03 13544   0.297E-01    0.177E+00
DAV:  89    -0.192939022044E+03    0.50778E-03   -0.43807E-03 14608   0.536E-01    0.138E+00
DAV:  90    -0.192937417980E+03    0.16041E-02   -0.29450E-03 14456   0.464E-01    0.113E+00
DAV:  91    -0.192937138900E+03    0.27908E-03   -0.62405E-04 11580   0.157E-01    0.108E+00
DAV:  92    -0.192935385192E+03    0.17537E-02   -0.29882E-03 14240   0.541E-01    0.701E-01
DAV:  93    -0.192935583238E+03   -0.19805E-03   -0.64730E-04  8708   0.146E-01    0.697E-01
DAV:  94    -0.192935354929E+03    0.22831E-03   -0.72267E-05 12696   0.619E-02    0.703E-01
DAV:  95    -0.192935410104E+03   -0.55175E-04   -0.18571E-04 14340   0.113E-01    0.709E-01
DAV:  96    -0.192936007039E+03   -0.59694E-03   -0.37058E-04 14608   0.171E-01    0.677E-01
DAV:  97    -0.192936938489E+03   -0.93145E-03   -0.18330E-03 15128   0.377E-01    0.662E-01
DAV:  98    -0.192937095803E+03   -0.15731E-03   -0.33668E-04  9468   0.107E-01    0.658E-01
DAV:  99    -0.192937171142E+03   -0.75339E-04   -0.14203E-05  9224   0.311E-02    0.658E-01
DAV: 100    -0.192936890044E+03    0.28110E-03   -0.13272E-04 11792   0.662E-02    0.669E-01
DAV: 101    -0.192937647603E+03   -0.75756E-03   -0.17840E-04 13976   0.102E-01    0.648E-01
DAV: 102    -0.192939821059E+03   -0.21735E-02   -0.11153E-03 14264   0.245E-01    0.644E-01
DAV: 103    -0.192939976586E+03   -0.15553E-03   -0.18638E-04  8828   0.723E-02    0.641E-01
DAV: 104    -0.192939974813E+03    0.17732E-05   -0.11017E-05  9048   0.269E-02
   1 F= -.19293997E+03 E0= -.19293997E+03  d E =-.123813E-15  mag=     2.0000
  in kB      41.11115    40.50265    40.96976    -0.43297    -0.56999    -0.47991
  external pressure =       40.86 kB  Pullay stress =        0.00 kB

S41 at 5 GPa, as DFT relaxed it:
P1; a 5.548, b 5.613, c 11.393, α 98.9, β 93.2, γ 115.6
Ce 0.113 0.446 0.630
Ce 0.210 0.605 0.067
Si 0.444 0.062 0.849
Si 0.359 0.045 0.448
Si 0.850 0.034 0.273
Cu 0.911 0.783 0.860
S 0.759 0.715 0.133
S 0.594 0.407 0.561
S 0.140 0.416 0.280
S 0.138 0.973 0.707
S 0.842 0.352 0.845
S 0.937 0.930 0.441
S 0.473 0.062 0.275
S 0.269 0.109 0.004
S 0.482 0.701 0.845
F 0.394 0.810 0.504
Ce has 8 S/F at 2.66–3.06 Å; Si has 4 S/F at 1.63–2.17 Å; Cu has 4 S at 2.22–2.36 Å.

VASP's OSZICAR for S41 at 5 GPa, and the stress from its OUTCAR, to which the script adds a correction for the finite basis (the Pulay stress):
DAV:   2     0.246630632690E+02   -0.10215E+04   -0.92930E+03  8876   0.454E+02
DAV:   3    -0.196686217044E+03   -0.22135E+03   -0.20024E+03 10880   0.202E+02
DAV:   4    -0.220846824678E+03   -0.24161E+02   -0.23402E+02 12016   0.811E+01
DAV:   5    -0.221967715969E+03   -0.11209E+01   -0.10986E+01 12456   0.171E+01
DAV:   6    -0.222039233334E+03   -0.71517E-01   -0.70888E-01 13864   0.400E+00    0.434E+01
DAV:   7    -0.194414153419E+03    0.27625E+02   -0.40369E+01 12008   0.435E+01    0.363E+01
DAV:   8    -0.195452076736E+03   -0.10379E+01   -0.57218E+00 12656   0.260E+01    0.324E+01
DAV:   9    -0.192739055444E+03    0.27130E+01   -0.38404E+00 12200   0.226E+01    0.229E+01
DAV:  10    -0.193949363246E+03   -0.12103E+01   -0.91797E+00 12568   0.230E+01    0.154E+01
DAV:  11    -0.193130712006E+03    0.81865E+00   -0.59075E+00 13376   0.220E+01    0.976E+00
DAV:  12    -0.193301609925E+03   -0.17090E+00   -0.95437E-01 12360   0.559E+00    0.574E+00
DAV:  13    -0.193282151621E+03    0.19458E-01   -0.38995E-01 13512   0.584E+00    0.400E+00
DAV:  14    -0.193284333434E+03   -0.21818E-02   -0.12583E-01 13584   0.282E+00    0.307E+00
DAV:  15    -0.193289093861E+03   -0.47604E-02   -0.33736E-02 13920   0.152E+00    0.292E+00
DAV:  16    -0.193293102254E+03   -0.40084E-02   -0.15597E-02 13456   0.881E-01    0.292E+00
DAV:  17    -0.193309124097E+03   -0.16022E-01   -0.16203E-02 13896   0.753E-01    0.256E+00
DAV:  18    -0.193324747524E+03   -0.15623E-01   -0.23601E-02 13592   0.796E-01    0.229E+00
DAV:  19    -0.193329441338E+03   -0.46938E-02   -0.19058E-02 14328   0.133E+00    0.210E+00
DAV:  20    -0.193330709700E+03   -0.12684E-02   -0.32507E-02 12784   0.979E-01    0.210E+00
DAV:  21    -0.193305739314E+03    0.24970E-01   -0.85826E-02 13184   0.190E+00    0.152E+00
DAV:  22    -0.193319497321E+03   -0.13758E-01   -0.53166E-02 11752   0.156E+00    0.114E+00
DAV:  23    -0.193326597029E+03   -0.70997E-02   -0.13322E-02 13256   0.682E-01    0.959E-01
DAV:  24    -0.193334617740E+03   -0.80207E-02   -0.54044E-03 13064   0.383E-01    0.847E-01
DAV:  25    -0.193339326253E+03   -0.47085E-02   -0.38798E-03 13712   0.539E-01    0.536E-01
DAV:  26    -0.193340254261E+03   -0.92801E-03   -0.22647E-03 12176   0.309E-01    0.549E-01
DAV:  27    -0.193340717605E+03   -0.46334E-03   -0.20669E-03 12592   0.255E-01    0.490E-01
DAV:  28    -0.193341384937E+03   -0.66733E-03   -0.78248E-04 13856   0.243E-01    0.390E-01
DAV:  29    -0.193341869035E+03   -0.48410E-03   -0.44661E-04 12912   0.138E-01    0.313E-01
DAV:  30    -0.193342544899E+03   -0.67586E-03   -0.86485E-04 13032   0.256E-01    0.176E-01
DAV:  31    -0.193342923324E+03   -0.37843E-03   -0.80023E-04 13384   0.207E-01    0.153E-01
DAV:  32    -0.193343122641E+03   -0.19932E-03   -0.22274E-04 11952   0.980E-02    0.175E-01
DAV:  33    -0.193343215895E+03   -0.93255E-04   -0.31014E-05  9064   0.387E-02    0.170E-01
DAV:  34    -0.193343373380E+03   -0.15748E-03   -0.14151E-05  9640   0.339E-02    0.160E-01
DAV:  35    -0.193344010928E+03   -0.63755E-03   -0.24387E-04 13360   0.132E-01    0.136E-01
DAV:  36    -0.193344634089E+03   -0.62316E-03   -0.39746E-04 13024   0.165E-01    0.135E-01
DAV:  37    -0.193345091598E+03   -0.45751E-03   -0.21605E-04 12968   0.115E-01    0.130E-01
DAV:  38    -0.193345269629E+03   -0.17803E-03   -0.40922E-05  9720   0.413E-02    0.125E-01
DAV:  39    -0.193346082305E+03   -0.81268E-03   -0.53169E-04 13184   0.193E-01    0.122E-01
DAV:  40    -0.193346664529E+03   -0.58222E-03   -0.46539E-04 13240   0.156E-01    0.114E-01
DAV:  41    -0.193347464073E+03   -0.79954E-03   -0.95153E-04 12800   0.265E-01    0.936E-02
DAV:  42    -0.193347859308E+03   -0.39523E-03   -0.43621E-04 12984   0.127E-01    0.714E-02
DAV:  43    -0.193348517664E+03   -0.65836E-03   -0.13509E-03 13352   0.313E-01    0.809E-02
DAV:  44    -0.193348964531E+03   -0.44687E-03   -0.60361E-04 13240   0.157E-01    0.706E-02
DAV:  45    -0.193349293220E+03   -0.32869E-03   -0.39167E-04 12520   0.155E-01    0.776E-02
DAV:  46    -0.193349589116E+03   -0.29590E-03   -0.34162E-04 12144   0.135E-01    0.744E-02
DAV:  47    -0.193349769476E+03   -0.18036E-03   -0.15691E-04 11200   0.897E-02    0.725E-02
DAV:  48    -0.193349912150E+03   -0.14267E-03   -0.72683E-05  9800   0.619E-02    0.613E-02
DAV:  49    -0.193350190902E+03   -0.27875E-03   -0.14941E-03 13384   0.334E-01    0.739E-02
DAV:  50    -0.193350452562E+03   -0.26166E-03   -0.25707E-04 10472   0.744E-02    0.463E-02
DAV:  51    -0.193350593406E+03   -0.14084E-03   -0.30455E-04 13048   0.154E-01    0.521E-02
DAV:  52    -0.193350683223E+03   -0.89816E-04   -0.76915E-05 10376   0.697E-02    0.451E-02
DAV:  53    -0.193350727798E+03   -0.44576E-04   -0.30205E-05 10008   0.400E-02    0.354E-02
DAV:  54    -0.193350846433E+03   -0.11863E-03   -0.15162E-04 11024   0.111E-01    0.378E-02
DAV:  55    -0.193350922704E+03   -0.76271E-04   -0.81158E-05 10608   0.611E-02    0.350E-02
DAV:  56    -0.193350955516E+03   -0.32812E-04   -0.17045E-05  8784   0.278E-02    0.322E-02
DAV:  57    -0.193350997401E+03   -0.41885E-04   -0.16404E-05  9288   0.366E-02    0.298E-02
DAV:  58    -0.193351026373E+03   -0.28972E-04   -0.11894E-05  7616   0.239E-02    0.296E-02
DAV:  59    -0.193351019124E+03    0.72496E-05   -0.20770E-06  5144   0.141E-02    0.297E-02
DAV:  60    -0.193351019187E+03   -0.62986E-07   -0.60869E-07  4584   0.620E-03
   1 F= -.19335102E+03 E0= -.19335102E+03  d E =-.599032E-18  mag=     2.0000
  in kB      47.38232    47.64445    47.81440    -0.20848    -0.01914    -0.09519
  external pressure =       47.61 kB  Pullay stress =        0.00 kB

Ce3CuSiS7 at 5 GPa, as DFT relaxed it:
P63; a 9.991, b 9.991, c 5.661, α 90.0, β 90.0, γ 120.0
Ce 6c 0.360 0.130 0.746
Si 2b 0.667 0.333 0.164
Cu 2a 0.000 0.000 0.777
S 6c 0.091 0.838 0.761
S 6c 0.418 0.892 0.527
S 2b 0.333 0.667 0.032
Ce has 8 S at 2.80–3.06 Å; Si has 4 S at 2.08–2.12 Å; Cu has 3 S at 2.22 Å.

VASP's OSZICAR for Ce3CuSiS7 at 5 GPa, and the stress from its OUTCAR, to which the script adds a correction for the finite basis (the Pulay stress):
       N       E                     dE             d eps       ncg     rms          rms(c)
DAV:   1     0.188916194924E+04    0.18892E+04   -0.81174E+04  4896   0.166E+03
DAV:   2     0.916358014538E+02   -0.17975E+04   -0.16078E+04  5520   0.415E+02
DAV:   3    -0.346434808811E+03   -0.43807E+03   -0.39271E+03  5440   0.198E+02
DAV:   4    -0.420345860273E+03   -0.73911E+02   -0.69037E+02  8128   0.776E+01
DAV:   5    -0.425177165541E+03   -0.48313E+01   -0.46185E+01  7504   0.203E+01
DAV:   6    -0.425554718620E+03   -0.37755E+00   -0.36909E+00  9384   0.493E+00    0.763E+01
DAV:   7    -0.375171892242E+03    0.50383E+02   -0.12275E+02  8056   0.501E+01    0.546E+01
DAV:   8    -0.373211059608E+03    0.19608E+01   -0.19848E+01  8408   0.322E+01    0.423E+01
DAV:   9    -0.377850690484E+03   -0.46396E+01   -0.29960E+01  8936   0.456E+01    0.286E+01
DAV:  10    -0.374801817379E+03    0.30489E+01   -0.18118E+01  8712   0.342E+01    0.205E+01
DAV:  11    -0.375488767411E+03   -0.68695E+00   -0.47291E+00  7824   0.115E+01    0.883E+00
DAV:  12    -0.375213893150E+03    0.27487E+00   -0.16274E+00  8144   0.154E+01    0.546E+00
DAV:  13    -0.375268844624E+03   -0.54951E-01   -0.68960E-01  7480   0.237E+00    0.574E+00
DAV:  14    -0.375347423901E+03   -0.78579E-01   -0.77089E-02  7664   0.239E+00    0.408E+00
DAV:  15    -0.375342952805E+03    0.44711E-02   -0.41062E-02  8216   0.214E+00    0.364E+00
DAV:  16    -0.375334840056E+03    0.81127E-02   -0.77441E-02  8624   0.174E+00    0.311E+00
DAV:  17    -0.375326491022E+03    0.83490E-02   -0.64494E-02  8544   0.162E+00    0.178E+00
DAV:  18    -0.375335670036E+03   -0.91790E-02   -0.16042E-02  7608   0.842E-01    0.157E+00
DAV:  19    -0.375334976587E+03    0.69345E-03   -0.46771E-03  8840   0.497E-01    0.128E+00
DAV:  20    -0.375332657069E+03    0.23195E-02   -0.84179E-03  8616   0.760E-01    0.760E-01
DAV:  21    -0.375331423306E+03    0.12338E-02   -0.68365E-03  8384   0.636E-01    0.629E-01
DAV:  22    -0.375331306021E+03    0.11728E-03   -0.24975E-03  8792   0.331E-01    0.597E-01
DAV:  23    -0.375331495748E+03   -0.18973E-03   -0.60378E-04  8584   0.242E-01    0.442E-01
DAV:  24    -0.375332118793E+03   -0.62305E-03   -0.93903E-04  8512   0.195E-01    0.309E-01
DAV:  25    -0.375332689077E+03   -0.57028E-03   -0.57643E-04  8592   0.137E-01    0.271E-01
DAV:  26    -0.375333156527E+03   -0.46745E-03   -0.19598E-04  7800   0.858E-02    0.210E-01
DAV:  27    -0.375334278685E+03   -0.11222E-02   -0.95952E-04  9168   0.239E-01    0.123E-01
DAV:  28    -0.375335325928E+03   -0.10472E-02   -0.11169E-03  8888   0.220E-01    0.124E-01
DAV:  29    -0.375336153075E+03   -0.82715E-03   -0.56639E-04  8784   0.150E-01    0.126E-01
DAV:  30    -0.375337198693E+03   -0.10456E-02   -0.75848E-04  8688   0.183E-01    0.173E-01
DAV:  31    -0.375338998963E+03   -0.18003E-02   -0.32061E-03  8664   0.319E-01    0.222E-01
DAV:  32    -0.375340794968E+03   -0.17960E-02   -0.44290E-03  8952   0.351E-01    0.291E-01
DAV:  33    -0.375341701799E+03   -0.90683E-03   -0.10440E-03  7776   0.151E-01    0.252E-01
DAV:  34    -0.375342601098E+03   -0.89930E-03   -0.10496E-03  9056   0.180E-01    0.223E-01
DAV:  35    -0.375343842161E+03   -0.12411E-02   -0.81785E-03  9008   0.523E-01    0.148E-01
DAV:  36    -0.375344556944E+03   -0.71478E-03   -0.11658E-03  6632   0.139E-01    0.136E-01
DAV:  37    -0.375344685604E+03   -0.12866E-03   -0.13933E-04  6496   0.560E-02    0.128E-01
DAV:  38    -0.375344775454E+03   -0.89850E-04   -0.31864E-05  5472   0.310E-02    0.125E-01
DAV:  39    -0.375344949010E+03   -0.17356E-03   -0.76024E-05  5824   0.564E-02    0.105E-01
DAV:  40    -0.375345229718E+03   -0.28071E-03   -0.27512E-04  8160   0.934E-02    0.103E-01
DAV:  41    -0.375345719687E+03   -0.48997E-03   -0.87355E-04  8504   0.170E-01    0.931E-02
DAV:  42    -0.375346397235E+03   -0.67755E-03   -0.57412E-03  8944   0.443E-01    0.148E-01
DAV:  43    -0.375346994162E+03   -0.59693E-03   -0.48476E-03  9048   0.377E-01    0.197E-01
DAV:  44    -0.375347451216E+03   -0.45705E-03   -0.60286E-04  7080   0.130E-01    0.135E-01
DAV:  45    -0.375347463554E+03   -0.12338E-04   -0.40269E-05  5368   0.282E-02    0.133E-01
DAV:  46    -0.375347476934E+03   -0.13380E-04   -0.52132E-06  4000   0.172E-02    0.134E-01
DAV:  47    -0.375347673361E+03   -0.19643E-03   -0.43650E-04  8680   0.148E-01    0.160E-01
DAV:  48    -0.375347857444E+03   -0.18408E-03   -0.28177E-04  7464   0.828E-02    0.124E-01
DAV:  49    -0.375347880774E+03   -0.23330E-04   -0.31959E-05  5392   0.266E-02    0.117E-01
DAV:  50    -0.375347902239E+03   -0.21465E-04   -0.32381E-06  3728   0.160E-02    0.118E-01
DAV:  51    -0.375347985488E+03   -0.83249E-04   -0.59590E-05  5968   0.567E-02    0.973E-02
DAV:  52    -0.375347979409E+03    0.60790E-05   -0.67926E-05  6952   0.705E-02
   1 F= -.37534798E+03 E0= -.37534798E+03  d E =-.914238E-25  mag=     6.0001
  in kB      47.01735    47.01735    47.00757     0.04658     0.00000     0.00000
  external pressure =       47.01 kB  Pullay stress =        0.00 kB

CeSiF7 at 5 GPa, as DFT relaxed it:
P-1; a 4.361, b 6.678, c 6.779, α 106.1, β 102.5, γ 90.1
Ce 2i 0.158 0.823 0.754
Si 2i 0.355 0.688 0.280
F 2i 0.201 0.913 0.400
F 2i 0.585 0.710 0.526
F 2i 0.923 0.438 0.646
F 2i 0.881 0.317 0.949
F 2i 0.365 0.179 0.770
F 2i 0.718 0.923 0.906
F 2i 0.496 0.460 0.184
Ce has 12 F at 2.38–2.74 Å; Si has 6 F at 1.66–1.72 Å.

VASP's OSZICAR for CeSiF7 at 5 GPa, and the stress from its OUTCAR, to which the script adds a correction for the finite basis (the Pulay stress):
DAV:  18    -0.187119917043E+03    0.20468E-01   -0.48539E-02 31869   0.358E-01    0.588E+00
DAV:  19    -0.187125473658E+03   -0.55566E-02   -0.55981E-03 29547   0.198E-01    0.587E+00
DAV:  20    -0.187147449370E+03   -0.21976E-01   -0.62322E-03 30150   0.223E-01    0.570E+00
DAV:  21    -0.187148448439E+03   -0.99907E-03   -0.41310E-04 24570   0.842E-02    0.569E+00
DAV:  22    -0.187144772380E+03    0.36761E-02   -0.38050E-02 30924   0.367E-01    0.578E+00
DAV:  23    -0.187143452882E+03    0.13195E-02   -0.13529E-02 30177   0.253E-01    0.578E+00
DAV:  24    -0.187150751841E+03   -0.72990E-02   -0.55310E-01 28809   0.155E+00    0.557E+00
DAV:  25    -0.187142965801E+03    0.77860E-02   -0.24084E-01 31383   0.101E+00    0.592E+00
DAV:  26    -0.187162126055E+03   -0.19160E-01   -0.91599E-02 31455   0.881E-01    0.551E+00
DAV:  27    -0.187149366188E+03    0.12760E-01   -0.99782E-02 32427   0.714E-01    0.565E+00
DAV:  28    -0.187165503924E+03   -0.16138E-01   -0.38527E-02 29160   0.629E-01    0.525E+00
DAV:  29    -0.187158305585E+03    0.71983E-02   -0.39658E-01 28125   0.112E+00    0.593E+00
DAV:  30    -0.187151732825E+03    0.65728E-02   -0.15349E-02 28485   0.446E-01    0.592E+00
DAV:  31    -0.187159052962E+03   -0.73201E-02   -0.11070E-01 29709   0.995E-01    0.474E+00
DAV:  32    -0.187162939972E+03   -0.38870E-02   -0.75918E-02 31536   0.634E-01    0.401E+00
DAV:  33    -0.187165007630E+03   -0.20677E-02   -0.17191E-01 29340   0.119E+00    0.308E+00
DAV:  34    -0.187170164339E+03   -0.51567E-02   -0.50898E-02 32202   0.667E-01    0.238E+00
DAV:  35    -0.187175266318E+03   -0.51020E-02   -0.14976E-02 28683   0.394E-01    0.197E+00
DAV:  36    -0.187175419907E+03   -0.15359E-03   -0.42103E-02 29772   0.414E-01    0.152E+00
DAV:  37    -0.187175848334E+03   -0.42843E-03   -0.88494E-03 29106   0.328E-01    0.122E+00
DAV:  38    -0.187175076905E+03    0.77143E-03   -0.54247E-03 32202   0.224E-01    0.952E-01
DAV:  39    -0.187175170942E+03   -0.94037E-04   -0.22991E-03 27243   0.102E-01    0.842E-01
DAV:  40    -0.187175295997E+03   -0.12505E-03   -0.17336E-04 21069   0.492E-02    0.830E-01
DAV:  41    -0.187175243571E+03    0.52426E-04   -0.10695E-05 15426   0.211E-02    0.829E-01
DAV:  42    -0.187175279373E+03   -0.35802E-04   -0.61167E-06 12528   0.140E-02    0.823E-01
DAV:  43    -0.187175266777E+03    0.12597E-04   -0.10233E-06 10413   0.848E-03    0.824E-01
DAV:  44    -0.187175277919E+03   -0.11142E-04   -0.18405E-06 10035   0.741E-03    0.820E-01
DAV:  45    -0.187175493374E+03   -0.21545E-03   -0.64224E-04 18954   0.625E-02    0.801E-01
DAV:  46    -0.187175710008E+03   -0.21663E-03   -0.35006E-04 27486   0.614E-02    0.775E-01
DAV:  47    -0.187175919140E+03   -0.20913E-03   -0.65496E-04 22473   0.490E-02    0.764E-01
DAV:  48    -0.187176021010E+03   -0.10187E-03   -0.42390E-04 24390   0.517E-02    0.735E-01
DAV:  49    -0.187175793006E+03    0.22800E-03   -0.94034E-04 28899   0.109E-01    0.688E-01
DAV:  50    -0.187175910764E+03   -0.11776E-03   -0.14757E-04 21087   0.594E-02    0.706E-01
DAV:  51    -0.187175852527E+03    0.58237E-04   -0.19609E-05 14454   0.265E-02    0.712E-01
DAV:  52    -0.187175652958E+03    0.19957E-03   -0.53342E-03 29079   0.256E-01    0.322E-01
DAV:  53    -0.187175833429E+03   -0.18047E-03   -0.43922E-04 27855   0.988E-02    0.312E-01
DAV:  54    -0.187175889609E+03   -0.56181E-04   -0.18917E-04 20421   0.669E-02    0.290E-01
DAV:  55    -0.187175941673E+03   -0.52064E-04   -0.15963E-03 29880   0.246E-01    0.239E-01
DAV:  56    -0.187176214476E+03   -0.27280E-03   -0.57260E-03 32580   0.268E-01    0.233E-01
DAV:  57    -0.187176606048E+03   -0.39157E-03   -0.91580E-04 30564   0.126E-01    0.255E-01
DAV:  58    -0.187176673428E+03   -0.67380E-04   -0.71210E-05 19107   0.498E-02    0.259E-01
DAV:  59    -0.187176741729E+03   -0.68302E-04   -0.13743E-04 19287   0.402E-02    0.264E-01
DAV:  60    -0.187176924783E+03   -0.18305E-03   -0.85366E-04 29520   0.159E-01    0.286E-01
DAV:  61    -0.187177015861E+03   -0.91078E-04   -0.12221E-04 22149   0.430E-02    0.305E-01
DAV:  62    -0.187177240130E+03   -0.22427E-03   -0.75801E-04 24327   0.112E-01    0.347E-01
DAV:  63    -0.187177208247E+03    0.31883E-04   -0.18496E-04 23211   0.506E-02    0.362E-01
DAV:  64    -0.187177129430E+03    0.78817E-04   -0.97787E-05 17550   0.308E-02    0.364E-01
DAV:  65    -0.187177142574E+03   -0.13144E-04   -0.47324E-06 12681   0.165E-02    0.363E-01
DAV:  66    -0.187177186497E+03   -0.43923E-04   -0.23840E-05 12771   0.156E-02    0.361E-01
DAV:  67    -0.187177306381E+03   -0.11988E-03   -0.32713E-03 28062   0.126E-01    0.323E-01
DAV:  68    -0.187177522497E+03   -0.21612E-03   -0.72769E-04 24660   0.691E-02    0.357E-01
DAV:  69    -0.187177401492E+03    0.12101E-03   -0.39775E-04 20547   0.808E-02    0.330E-01
DAV:  70    -0.187177288204E+03    0.11329E-03   -0.72863E-04 22167   0.607E-02    0.299E-01
DAV:  71    -0.187177315342E+03   -0.27139E-04   -0.87545E-05 20664   0.409E-02    0.281E-01
DAV:  72    -0.187177039109E+03    0.27623E-03   -0.12640E-03 25029   0.101E-01    0.247E-01
DAV:  73    -0.187176981934E+03    0.57175E-04   -0.34457E-04 23391   0.525E-02    0.237E-01
DAV:  74    -0.187176937268E+03    0.44666E-04   -0.10539E-04 21321   0.360E-02    0.228E-01
DAV:  75    -0.187176915363E+03    0.21905E-04   -0.44536E-05 19368   0.252E-02    0.225E-01
DAV:  76    -0.187176918399E+03   -0.30364E-05   -0.25845E-06 10503   0.128E-02
   1 F= -.18717692E+03 E0= -.18717692E+03  d E =-.597214E-12  mag=     2.0000
  in kB      46.76331    43.92603    45.72244    -0.97176     0.95666    -0.41356
  external pressure =       45.47 kB  Pullay stress =        0.00 kB

Cu2SiS3 at 5 GPa, as DFT relaxed it:
Cc; a 6.178, b 10.892, c 6.163, α 90.0, β 108.3, γ 90.0
Si 4a 0.976 0.914 0.979
Cu 4a 0.500 0.742 0.003
Cu 4a 0.495 0.913 0.500
S 4a 0.118 0.759 0.883
S 4a 0.112 0.925 0.355
S 4a 0.622 0.915 0.883
Si has 4 S at 2.08–2.20 Å; Cu has 4 S at 2.22–2.26 Å.

VASP's OSZICAR for Cu2SiS3 at 5 GPa, and the stress from its OUTCAR, to which the script adds a correction for the finite basis (the Pulay stress):
       N       E                     dE             d eps       ncg     rms          rms(c)
DAV:   1    -0.113554832140E+03   -0.11355E+03   -0.47437E+00  8235   0.189E+01    0.788E+00
DAV:   2    -0.113355510431E+03    0.19932E+00   -0.54451E+00  6700   0.364E+01    0.587E+00
DAV:   3    -0.113123991687E+03    0.23152E+00   -0.12832E+00  6764   0.161E+01    0.165E+00
DAV:   4    -0.113132933928E+03   -0.89422E-02   -0.82136E-02  7788   0.201E+00    0.545E-01
DAV:   5    -0.113132060767E+03    0.87316E-03   -0.11932E-02  7593   0.229E+00    0.217E-01
DAV:   6    -0.113131923353E+03    0.13741E-03   -0.29755E-03  7620   0.108E+00    0.106E-01
DAV:   7    -0.113131958547E+03   -0.35194E-04   -0.64251E-04  7904   0.174E-01    0.628E-02
DAV:   8    -0.113131957308E+03    0.12385E-05   -0.12766E-04  7461   0.206E-01    0.362E-02
DAV:   9    -0.113131955523E+03    0.17855E-05   -0.27195E-05  6292   0.980E-02
   1 F= -.11313196E+03 E0= -.11313196E+03  d E =-.201913E-16
  in kB      44.15632    44.37730    43.97229     0.00000     0.00000    -0.08609
  external pressure =       44.17 kB  Pullay stress =        0.00 kB

SiS2 at 5 GPa, as DFT relaxed it:
P-3m1; a 3.241, b 3.241, c 5.455, α 90.0, β 90.0, γ 120.0
Si 1b 0.000 0.000 0.500
S 2d 0.333 0.667 0.739
Si has 6 S at 2.28 Å.

VASP's OSZICAR for SiS2 at 5 GPa, and the stress from its OUTCAR, to which the script adds a correction for the finite basis (the Pulay stress):
       N       E                     dE             d eps       ncg     rms          rms(c)
DAV:   1    -0.262500289193E+02   -0.26250E+02   -0.73234E-01  2352   0.293E+00    0.198E+00
DAV:   2    -0.262452688880E+02    0.47600E-02   -0.25059E-02  3216   0.503E-01    0.143E+00
DAV:   3    -0.262452260412E+02    0.42847E-04   -0.70067E-03  2832   0.239E-01    0.114E-01
DAV:   4    -0.262450959721E+02    0.13007E-03   -0.71314E-04  2816   0.739E-02    0.752E-02
DAV:   5    -0.262450935680E+02    0.24042E-05   -0.38556E-05  2928   0.223E-02    0.327E-02
DAV:   6    -0.262450962542E+02   -0.26863E-05   -0.30235E-06  2976   0.589E-03    0.563E-03
DAV:   7    -0.262450968863E+02   -0.63204E-06   -0.48749E-07  1984   0.292E-03
   1 F= -.26245097E+02 E0= -.26245097E+02  d E =-.365270E-35
  in kB      48.31979    48.31979    50.73108    -0.00000     0.00000     0.00000
  external pressure =       49.12 kB  Pullay stress =        0.00 kB
